# A search under pressure: Sr2HSN

DFT here is VASP in r²SCAN+rVV10.

S40 at 15.5 GPa, as DFT relaxed it:
P21/m; a 6.291, b 3.926, c 6.819, α 90.0, β 110.7, γ 90.0
Sr 2e 0.201 0.250 0.463
Sr 2e 0.769 0.250 0.984
H 2e 0.191 0.250 0.805
S 2e 0.525 0.250 0.265
N 2e 0.982 0.750 0.233
Sr has 6 S/N at 2.51–2.84 Å; H has 1 N at 1.03 Å.

VASP's OSZICAR for S40 at 15.5 GPa, and the stress from its OUTCAR, to which the script adds a correction for the finite basis (the Pulay stress):
       N       E                     dE             d eps       ncg     rms          rms(c)
DAV:   1    -0.132478948536E+03   -0.13248E+03   -0.26377E+00  4088   0.955E+00    0.292E+01
DAV:   2    -0.132318765599E+03    0.16018E+00   -0.40062E-01  5528   0.723E+00    0.165E+01
DAV:   3    -0.132328790174E+03   -0.10025E-01   -0.21011E-01  5336   0.217E+00    0.140E+00
DAV:   4    -0.132319908442E+03    0.88817E-02   -0.91324E-02  5672   0.191E+00    0.236E+00
DAV:   5    -0.132318901076E+03    0.10074E-02   -0.23714E-02  5672   0.105E+00    0.127E+00
DAV:   6    -0.132317887719E+03    0.10134E-02   -0.26402E-03  5544   0.430E-01    0.109E-01
DAV:   7    -0.132317857277E+03    0.30441E-04   -0.73731E-04  5712   0.112E-01    0.527E-02
DAV:   8    -0.132317855107E+03    0.21700E-05   -0.18729E-05  4984   0.259E-02
   1 F= -.13231786E+03 E0= -.13231786E+03  d E =-.106930E-22
  in kB     154.23199   153.34480   154.01360     0.00000     0.00000     0.06516
  external pressure =      153.86 kB  Pullay stress =        0.00 kB

S53 at 15.5 GPa, as DFT relaxed it:
P21/c; a 6.354, b 7.870, c 6.774, α 90.0, β 111.1, γ 90.0
Sr 4e 0.222 0.888 0.480
Sr 4e 0.789 0.637 0.502
H 4e 0.813 0.378 0.683
S 4e 0.504 0.375 0.266
N 4e 0.014 0.625 0.251
Sr has 6 S/N at 2.55–2.85 Å; H has 1 N at 1.03 Å.

VASP's OSZICAR for S53 at 15.5 GPa, and the stress from its OUTCAR, to which the script adds a correction for the finite basis (the Pulay stress):
       N       E                     dE             d eps       ncg     rms          rms(c)
DAV:   1    -0.264935247491E+03   -0.26494E+03   -0.52447E+00  3882   0.102E+01    0.423E+01
DAV:   2    -0.264688632885E+03    0.24661E+00   -0.64500E-01  4928   0.731E+00    0.242E+01
DAV:   3    -0.264719994868E+03   -0.31362E-01   -0.59533E-01  4836   0.272E+00    0.302E+00
DAV:   4    -0.264704445799E+03    0.15549E-01   -0.49529E-01  5312   0.315E+00    0.532E+00
DAV:   5    -0.264684613372E+03    0.19832E-01   -0.14722E-01  5288   0.189E+00    0.115E+00
DAV:   6    -0.264683764516E+03    0.84886E-03   -0.98640E-03  4944   0.487E-01    0.301E-01
DAV:   7    -0.264683327725E+03    0.43679E-03   -0.15160E-03  5232   0.158E-01    0.163E-01
DAV:   8    -0.264683264389E+03    0.63336E-04   -0.21215E-04  4768   0.495E-02    0.839E-02
DAV:   9    -0.264683256351E+03    0.80378E-05   -0.44363E-05  4448   0.265E-02    0.557E-03
DAV:  10    -0.264683255804E+03    0.54756E-06   -0.24030E-06  2648   0.101E-02
   1 F= -.26468326E+03 E0= -.26468326E+03  d E =-.119280E-21
  in kB     153.75872   153.33135   153.80294     0.00000     0.00000    -0.00071
  external pressure =      153.63 kB  Pullay stress =        0.00 kB

S89 at 15.5 GPa, as DFT relaxed it:
Pm; a 7.464, b 7.852, c 10.805, α 90.0, β 94.6, γ 90.0
Sr 2c 0.367 0.249 0.684
Sr 1b 0.156 0.500 0.935
Sr 2c 0.343 0.236 0.159
Sr 1b 0.611 0.500 0.897
Sr 1a 0.153 0.000 0.918
Sr 1a 0.616 0.000 0.899
Sr 2c 0.888 0.263 0.181
Sr 1b 0.656 0.500 0.421
Sr 1a 0.663 0.000 0.423
Sr 1b 0.114 0.500 0.413
Sr 2c 0.822 0.252 0.659
Sr 1a 0.112 0.000 0.395
H 1b 0.250 0.500 0.226
H 2c 0.495 0.251 0.981
H 1a 0.495 0.000 0.598
H 1b 0.490 0.500 0.598
H 2c 0.989 0.244 0.484
H 1a 0.995 0.000 0.102
S 1b 0.603 0.500 0.160
S 2c 0.883 0.748 0.920
S 1a 0.627 0.000 0.163
S 1b 0.098 0.500 0.672
S 2c 0.386 0.752 0.421
S 1a 0.094 0.000 0.657
N 2c 0.384 0.247 0.919
N 1a 0.598 0.000 0.667
N 1b 0.597 0.500 0.664
N 2c 0.884 0.253 0.417
N 1a 0.110 0.000 0.161
N 1b 0.127 0.500 0.175
Sr has 6 S/N at 2.51–2.86 Å; H has 1 N at 1.03 Å.

VASP's OSZICAR for S89 at 15.5 GPa, and the stress from its OUTCAR, to which the script adds a correction for the finite basis (the Pulay stress):
       N       E                     dE             d eps       ncg     rms          rms(c)
DAV:   1    -0.529404568471E+03   -0.52940E+03   -0.88053E+00  3315   0.989E+00    0.533E+01
DAV:   2    -0.529258240553E+03    0.14633E+00   -0.56229E-01  4380   0.370E+00    0.319E+01
DAV:   3    -0.529274701565E+03   -0.16461E-01   -0.42326E-01  3855   0.176E+00    0.568E+00
DAV:   4    -0.529255410044E+03    0.19292E-01   -0.19886E-01  4110   0.153E+00    0.593E+00
DAV:   5    -0.529254056404E+03    0.13536E-02   -0.39237E-02  3945   0.728E-01    0.315E+00
DAV:   6    -0.529252849812E+03    0.12066E-02   -0.38703E-03  4155   0.256E-01    0.127E-01
DAV:   7    -0.529252768204E+03    0.81609E-04   -0.10876E-03  4230   0.885E-02    0.118E-01
DAV:   8    -0.529252767573E+03    0.63041E-06   -0.39927E-05  3135   0.230E-02
   1 F= -.52925277E+03 E0= -.52925277E+03  d E =-.291923E-13
  in kB     153.28615   153.52581   154.05656     0.00000     0.00000    -0.11004
  external pressure =      153.62 kB  Pullay stress =        0.00 kB

SrHN at 15.5 GPa, as DFT relaxed it:
P21/m; a 3.565, b 3.786, c 5.174, α 90.0, β 98.2, γ 90.0
Sr 2e 0.198 0.250 0.771
H 2e 0.486 0.750 0.595
N 2e 0.291 0.250 0.256
Sr has 6 N at 2.49–2.73 Å; H has 1 N at 1.02 Å.

VASP's OSZICAR for SrHN at 15.5 GPa, and the stress from its OUTCAR, to which the script adds a correction for the finite basis (the Pulay stress):
       N       E                     dE             d eps       ncg     rms          rms(c)
DAV:   1    -0.686157381466E+02   -0.68616E+02   -0.78414E-01  4624   0.718E+00    0.200E+01
DAV:   2    -0.685670824868E+02    0.48656E-01   -0.86421E-02  7288   0.330E+00    0.122E+01
DAV:   3    -0.685662097866E+02    0.87270E-03   -0.27279E-02  5360   0.111E+00    0.119E+00
DAV:   4    -0.685657370703E+02    0.47272E-03   -0.18948E-03  6320   0.366E-01    0.823E-01
DAV:   5    -0.685657714667E+02   -0.34396E-04   -0.22131E-04  6096   0.120E-01    0.591E-01
DAV:   6    -0.685657633607E+02    0.81060E-05   -0.46701E-05  7048   0.595E-02    0.701E-02
DAV:   7    -0.685657625756E+02    0.78514E-06   -0.19688E-06  4456   0.117E-02
   1 F= -.68565763E+02 E0= -.68565763E+02  d E =-.204766E-31
  in kB     153.00983   152.93711   152.98200     0.00000     0.00000    -0.31343
  external pressure =      152.98 kB  Pullay stress =        0.00 kB

SrS at 15.5 GPa, as DFT relaxed it:
Fm-3m; a 5.652, b 5.652, c 5.652, α 90.0, β 90.0, γ 90.0
Sr 4b 0.500 0.000 0.000
S 4a 0.000 0.000 0.000
Sr has 6 S at 2.83 Å.

VASP's OSZICAR for SrS at 15.5 GPa, and the stress from its OUTCAR, to which the script adds a correction for the finite basis (the Pulay stress):
       N       E                     dE             d eps       ncg     rms          rms(c)
DAV:   1    -0.319974172438E+02   -0.31997E+02   -0.75983E-01  1280   0.309E+00    0.127E+01
DAV:   2    -0.319841725987E+02    0.13245E-01   -0.32391E-02  1776   0.596E-01    0.719E+00
DAV:   3    -0.319833520804E+02    0.82052E-03   -0.22225E-02  1616   0.478E-01    0.657E-01
DAV:   4    -0.319826279268E+02    0.72415E-03   -0.41374E-03  1504   0.210E-01    0.802E-01
DAV:   5    -0.319826333036E+02   -0.53768E-05   -0.16721E-04  1616   0.548E-02    0.203E-01
DAV:   6    -0.319826341127E+02   -0.80913E-06   -0.38070E-06  1584   0.850E-03    0.800E-02
DAV:   7    -0.319826342744E+02   -0.16165E-06   -0.24994E-06  1568   0.585E-03
   1 F= -.31982634E+02 E0= -.31982634E+02  d E =-.433955E-11
  in kB     151.91386   151.91386   151.91386    -0.00000    -0.00000    -0.00000
  external pressure =      151.91 kB  Pullay stress =        0.00 kB
